# The defects' optical transitions: Sr5Ti9Hg3PbO27, polymorph F3

The nominal charges in Sr5Ti9Hg3PbO27 are Sr +2, Ti +4, Hg +2, Pb +2 and O -2.

Light moves an electron faster than the atoms can follow. So a defect absorbs at its level's distance from a band plus the energy by which its new charge then relaxes, and emits at that distance less the relaxation of its old one. Each of those relaxation energies needs one charge calculated with the atoms where the other charge had left them.

The supercell of 90 atoms, the settings of VASP's r²SCAN+rVV10, the formation energy and the crystal's chemical potentials are those of the native point defects. There the perfect cell's energy was −1357.6138 eV, and HSE06's band edges gave E_v = 2.666 eV and a gap of 3.20 eV.

In such a cell the atoms screen the old charge q′, and only the electrons screen the new one, q. A unit charge's images cost 0.3124 eV with the electronic permittivity (as DFT gave it for the dielectric response, with principal values of 6.07, 6.15 and 6.49) and 0.0128 eV with the static one, so the relaxed atoms hold a charge p = −q′(1 − 0.0128/0.3124). After Gake, Kumagai, Freysoldt and Oba, the correction is then the old charge's own, less 0.3124(q′ + p)², plus 0.3124(q + p)², less (q + p)C + (q − q′)C′. C is the constant by which the sudden change of potential at the far atoms differs from a point charge's, and C′ is the old charge's such constant, from its table. That point charge is put on the atom with the largest share of the orbital, if that is over a quarter, and otherwise on the defect. A transition's error bar has those two constants' scatter and the two states' change with k. Levels in the gap were taken with common defects first. The list needn't be complete, and some of its defects may be rare.

## The Hg-on-Sr antisite (0/−1)

Among the native defects, the two relaxed states gave these values.

| State | E_defect − E_perfect (eV) | Far atoms' constant (V) | E_corr (eV) | E_f against the pure elements, at E_F = 0 (eV) |
|---|---|---|---|---|
| Hg-on-Sr antisite at 0 | −27.236 | 0.000 | 0.000 | 6.99 |
| Hg-on-Sr antisite at −1 | −21.838 | 0.017 | 0.030 | 9.75 |

At charge 0, with the atoms of charge −1, VASP ended with these iterations and levels, in eV.

```
       N       E                     dE             d eps       ncg     rms          rms(c)
...
DAV:   5    -0.138441907421E+04   -0.53262E-02   -0.23481E-01  1032   0.110E+00    0.735E-01
DAV:   6    -0.138441026475E+04    0.88095E-02   -0.60812E-02   984   0.652E-01    0.354E-01
DAV:   7    -0.138441177015E+04   -0.15054E-02   -0.45727E-02   992   0.402E-01    0.250E-01
DAV:   8    -0.138441110181E+04    0.66834E-03   -0.48784E-03   920   0.192E-01    0.176E-01
DAV:   9    -0.138441093051E+04    0.17130E-03   -0.42737E-03   752   0.129E-01    0.648E-02
DAV:  10    -0.138441097745E+04   -0.46937E-04   -0.76678E-04   576   0.684E-02
   1 F= -.13844110E+04 E0= -.13844110E+04  d E =-.347246E-45

  free  energy   TOTEN  =     -1384.41097745 eV
  energy  without entropy=    -1384.41097745  energy(sigma->0) =    -1384.41097745

 k-point     1 :       0.2300   -0.2720   -0.3330
  band No.  band energies     occupation
    348       2.9314      2.00000
    349       2.9591      2.00000
    350       2.9886      2.00000
    351       3.0204      2.00000
    352       3.0744      2.00000
    353       3.2117      2.00000
    354       4.7996      0.00000
    355       5.5810      0.00000
    356       5.6331      0.00000
    357       5.7885      0.00000
    358       5.8183      0.00000
    359       5.8848      0.00000
```

This single point took 2 min of wall time on 16 CPU cores. Its potentials at the atoms were these, and are compared with those of the old charge's relaxed cell. Its atoms are O 1 to 54, Ti 55 to 72, Sr 73 to 81, Hg 82 to 88 and Pb 89 to 90.

```
       1 -73.8936       2 -73.8430       3 -73.8775       4 -74.1426       5 -74.1228
       6 -74.2478       7 -73.9695       8 -74.3121       9 -73.9849      10 -74.4256
      11 -74.1134      12 -74.3012      13 -73.8094      14 -73.8907      15 -73.8774
      16 -73.7995      17 -73.6477      18 -73.7304      19 -73.7560      20 -73.7102
      21 -74.1519      22 -73.8204      23 -73.7915      24 -73.7333      25 -74.1992
      26 -74.0202      27 -74.2038      28 -74.0205      29 -73.8404      30 -73.8706
      31 -74.6849      32 -74.3777      33 -74.3362      34 -74.4384      35 -74.1441
      36 -74.5736      37 -74.2840      38 -74.1780      39 -74.5064      40 -74.1210
      41 -73.8366      42 -74.1254      43 -73.7509      44 -73.7390      45 -73.7828
      46 -73.7638      47 -74.0431      48 -73.7786      49 -73.7647      50 -73.8218
      51 -73.7907      52 -74.0789      53 -74.0981      54 -74.1729      55 -58.4048
      56 -58.0134      57 -57.9379      58 -57.9827      59 -58.0949      60 -58.3144
      61 -58.1685      62 -58.3481      63 -58.3401      64 -58.4444      65 -58.2070
      66 -57.9586      67 -58.1666      68 -58.1002      69 -58.5124      70 -58.1400
      71 -58.5752      72 -58.3597      73 -39.2848      74 -39.4369      75 -39.5374
      76 -39.3042      77 -39.1792      78 -39.4861      79 -39.3459      80 -39.3032
      81 -39.1784      82 -43.4884      83 -43.5370      84 -43.6089      85 -44.3199
      86 -43.4949      87 -43.5565      88 -43.7782      89 -98.1683      90 -98.2055
```

Here p = 0.959, and C = 0.042 V with a scatter of 0.031 V, so the correction is 0.030 − 0.3124 × (−0.041)² + 0.3124 × (0.959)² − (0.959)(0.042) − (+1)(0.017) = +0.259 eV. Charge 0 then relaxes by (−1384.4110 + (0.259)) − (−1384.8498 + (0.000)) = 0.70 eV.

At charge −1, with the atoms of charge 0, VASP ended with these iterations and levels, in eV.

```
       N       E                     dE             d eps       ncg     rms          rms(c)
...
DAV:  13    -0.137928323203E+04    0.10742E-01   -0.26730E-01  1984   0.127E+00    0.827E-01
DAV:  14    -0.137929145877E+04   -0.82267E-02   -0.80631E-02  1904   0.722E-01    0.645E-01
DAV:  15    -0.137928947020E+04    0.19886E-02   -0.21633E-02  2096   0.430E-01    0.345E-01
DAV:  16    -0.137928914352E+04    0.32667E-03   -0.13293E-02  2032   0.262E-01    0.115E-01
DAV:  17    -0.137928921530E+04   -0.71775E-04   -0.20901E-03  1680   0.123E-01    0.730E-02
DAV:  18    -0.137928921144E+04    0.38628E-05   -0.28708E-04   848   0.548E-02
   1 F= -.13792892E+04 E0= -.13792891E+04  d E =-.150975E-03  mag=     1.0000

  free  energy   TOTEN  =     -1379.28921144 eV
  energy  without entropy=    -1379.28906046  energy(sigma->0) =    -1379.28913595

 spin component 1
 k-point     1 :       0.2300   -0.2720   -0.3330
  band No.  band energies     occupation
    349       2.9256      1.00000
    350       2.9592      1.00000
    351       3.0250      1.00000
    352       3.0563      1.00000
    353       3.0952      1.00000
    354       5.5684      0.99834
    355       5.6515      0.00166
    356       5.8073      0.00000
    357       5.8490      0.00000
    358       5.9194      0.00000
    359       6.0089      0.00000
    360       6.0393      0.00000
 spin component 2
 k-point     1 :       0.2300   -0.2720   -0.3330
  band No.  band energies     occupation
    348       2.9031      1.00000
    349       2.9292      1.00000
    350       2.9630      1.00000
    351       3.0302      1.00000
    352       3.0606      1.00000
    353       3.0956      1.00000
    354       5.6539      0.00000
    355       5.7238      0.00000
    356       5.8435      0.00000
    357       5.8853      0.00000
    358       5.9627      0.00000
    359       6.0447      0.00000
```

This single point took 4 min of wall time on 16 CPU cores. Its potentials at the atoms were these, and are compared with those of the old charge's relaxed cell. Its atoms are O 1 to 54, Ti 55 to 72, Sr 73 to 81, Hg 82 to 88 and Pb 89 to 90.

```
       1 -74.0183       2 -73.9291       3 -74.0125       4 -74.1305       5 -74.1420
       6 -74.2213       7 -74.0145       8 -74.0062       9 -73.9724      10 -74.1892
      11 -74.0593      12 -74.2210      13 -73.8831      14 -73.8658      15 -73.8886
      16 -73.8818      17 -73.8453      18 -73.9205      19 -73.9404      20 -73.8883
      21 -73.9180      22 -73.9441      23 -73.9539      24 -73.9537      25 -74.1532
      26 -74.0654      27 -74.2114      28 -74.0424      29 -73.9302      30 -73.9968
      31 -74.2575      32 -74.0374      33 -74.1949      34 -74.0880      35 -73.9623
      36 -74.1178      37 -74.2012      38 -73.9565      39 -74.2108      40 -73.9528
      41 -73.8870      42 -73.9385      43 -73.9619      44 -73.8240      45 -73.8824
      46 -73.8997      47 -73.9402      48 -73.9265      49 -73.9393      50 -73.9565
      51 -73.8829      52 -74.1371      53 -74.0190      54 -74.1830      55 -58.2239
      56 -58.0935      57 -58.0609      58 -58.1258      59 -58.1600      60 -58.2853
      61 -58.1498      62 -58.3207      63 -58.1758      64 -58.1981      65 -58.0713
      66 -58.0264      67 -58.0461      68 -58.1129      69 -58.2651      70 -58.1487
      71 -58.2496      72 -58.2574      73 -39.3281      74 -39.5633      75 -39.4798
      76 -39.5196      77 -39.4075      78 -39.5427      79 -39.4988      80 -39.5235
      81 -39.3140      82 -43.2999      83 -43.5803      84 -43.5177      85 -43.4144
      86 -43.2955      87 -43.5405      88 -43.4501      89 -98.4070      90 -98.3584
```

Here p = 0.000, and C = −0.111 V with a scatter of 0.075 V, so the correction is 0.000 − 0.3124 × (0.000)² + 0.3124 × (−1.000)² − (−1.000)(−0.111) − (−1)(0.000) = +0.202 eV. Charge −1 then relaxes by (−1379.2891 + (0.202)) − (−1379.4519 + (0.030)) = 0.33 eV. At these atoms the electron is spread widely enough to count as a band's, so the defect's own relaxation energy may be larger than this.

The level is the difference of the two formation energies, 9.75 − (6.99) = 2.76 eV above the valence band. Charge −1 is never the lowest, so it is metastable. A carrier spread out at the other charge's atoms, so the marked energies may be only bounds, with no band shape.

| The carrier comes from or goes to the | Zero-phonon line (eV) | Absorption (eV) | Emission (eV) | Width at 300 K (eV) |
|---|---|---|---|---|
| conduction band | 3.20 − 2.76 = 0.44 | 0.44 + 0.70 = 1.13 ± 0.04 | 0.44 − 0.33 = 0.10 ± 0.08 or less |  |
| valence band | 2.76 | 2.76 + 0.33 = 3.10 ± 0.08 or more | 2.76 − 0.70 = 2.06 ± 0.04 |  |

## Limits

Only two points fix each parabola, so a large change of structure is described roughly. No transition's strength was calculated, nor the rate at which it would pass without light, so these are where bands would lie and not how bright they would be. An absorption above the gap would be hidden by the crystal's own. The error bars leave out the cell's size and the functional. The Pb-on-Hg antisite (0/−1), Pb-on-Hg antisite (−1/−2), Pb-on-Sr antisite (0/−1) and Pb-on-Sr antisite (−1/−2) are left out, as the orbital that would be filled or emptied is centred far from the defect.
